# A shear to the peak of the stress for S1: Rb3Sb5Br28

Its self-consistent runs, the preliminary ones and those for corrections included. Energies and band edges depend on the cutoff and k-points, and different programs and functionals share no zero. A gap that is reported also takes in k-points off these meshes
| Program | Functional | Cutoff (eV) | Cell | Å³/atom | k-points | Energy (eV) | Band edges on its mesh (eV) | Pressure (GPa) | Largest force (eV/Å) |
| --- | --- | --- | --- | --- | --- | --- | --- | --- | --- |
| Our DFT code | r2scan+rvv10 | 500 | Rb3Sb5Br28 | 34.430 | 14 | −120502.97890 | 2.1041 2.9796 | 0.000 | 0.0007 |
| Our DFT code | r2scan+rvv10 | 500 | Rb3Sb5Br28 | 34.430 | 19 | −120502.97893 | 2.1042 2.9796 | 0.000 | 0.0006 |
| Our DFT code | r2scan+rvv10 | 500 | Rb3Sb5Br28 | 34.430 | 19 | −120502.97564 | 2.1046 2.9877 | −0.002 | 0.0007 |
| Our DFT code | r2scan+rvv10 | 500 | Rb3Sb5Br28 | 34.774 | 19 | −120502.96863 | 2.0106 2.9009 | −0.110 | 0.0016 |
| Our DFT code | r2scan+rvv10 | 500 | Rb3Sb5Br28 | 34.774 | 19 | −120502.96905 | 1.9884 2.9005 | −0.118 | 0.0012 |
| Our DFT code | r2scan+rvv10 | 500 | Rb3Sb5Br28 | 34.774 | 19 | −120502.96863 | 2.0213 2.8815 | −0.104 | 0.0010 |
| Our DFT code | r2scan+rvv10 | 500 | Rb3Sb5Br28 | 34.430 | 19 | −120502.97546 | 2.0901 2.9848 | 0.001 | 0.0017 |
| Our DFT code | r2scan+rvv10 | 500 | Rb3Sb5Br28 | 34.430 | 19 | −120502.97404 | 2.1066 2.9881 | −0.004 | 0.0008 |
| Our DFT code | r2scan+rvv10 | 500 | Rb3Sb5Br28 | 34.422 | 19 | −120502.97608 | 2.0903 2.9912 | 0.000 | 0.0011 |
| Our DFT code | r2scan+rvv10 | 500 | Rb3Sb5Br28 | 34.396 | 19 | −120502.93319 | 2.0575 3.0261 | 0.018 | 0.0011 |
| Our DFT code | r2scan+rvv10 | 500 | Rb3Sb5Br28 | 34.450 | 19 | −120502.93408 | 2.0516 3.0062 | −0.001 | 0.0008 |
| Our DFT code | r2scan+rvv10 | 500 | Rb3Sb5Br28 | 34.450 | 19 | −120502.93422 | 2.0478 3.0074 | −0.001 | 0.0005 |
| Our DFT code | r2scan+rvv10 | 500 | Rb3Sb5Br28 | 34.485 | 19 | −120502.80709 | 2.0149 3.0248 | 0.030 | 0.0009 |
| Our DFT code | r2scan+rvv10 | 500 | Rb3Sb5Br28 | 34.577 | 7 | −120502.80839 | 1.9760 2.9950 | −0.002 | 0.0013 |
| Our DFT code | r2scan+rvv10 | 500 | Rb3Sb5Br28 | 34.576 | 7 | −120502.80863 | 1.9753 2.9955 | −0.002 | 0.0006 |
| Our DFT code | r2scan+rvv10 | 500 | Rb3Sb5Br28 | 34.698 | 7 | −120502.65352 | 1.9446 2.9719 | 0.055 | 0.0007 |
| Our DFT code | r2scan+rvv10 | 500 | Rb3Sb5Br28 | 34.836 | 7 | −120502.67581 | 1.8398 2.9424 | 0.000 | 0.0005 |
| Our DFT code | r2scan+rvv10 | 500 | Rb3Sb5Br28 | 34.934 | 7 | −120502.68368 | 1.8069 2.9254 | −0.040 | 0.0017 |
| Our DFT code | r2scan+rvv10 | 500 | Rb3Sb5Br28 | 34.976 | 7 | −120502.68911 | 1.7900 2.9053 | −0.037 | 0.0015 |
| Our DFT code | r2scan+rvv10 | 500 | Rb3Sb5Br28 | 34.955 | 7 | −120502.69125 | 1.7962 2.9074 | −0.020 | 0.0008 |
| Our DFT code | r2scan+rvv10 | 500 | Rb3Sb5Br28 | 34.925 | 7 | −120502.69144 | 1.8073 2.9128 | −0.005 | 0.0006 |
| Our DFT code | r2scan+rvv10 | 500 | Rb3Sb5Br28 | 34.907 | 7 | −120502.69138 | 1.8122 2.9178 | −0.001 | 0.0007 |
| Our DFT code | r2scan+rvv10 | 500 | Rb3Sb5Br28 | 34.514 | 19 | −120502.87996 | 2.0131 3.0026 | −0.006 | 0.0010 |
| Our DFT code | r2scan+rvv10 | 500 | Rb3Sb5Br28 | 34.493 | 19 | −120502.88004 | 2.0196 3.0089 | 0.001 | 0.0004 |
| Our DFT code | r2scan+rvv10 | 500 | Rb3Sb5Br28 | 34.637 | 7 | −120502.72783 | 1.9571 2.9829 | 0.017 | 0.0009 |
| Our DFT code | r2scan+rvv10 | 500 | Rb3Sb5Br28 | 34.675 | 7 | −120502.73056 | 1.9406 2.9710 | 0.002 | 0.0020 |
| Our DFT code | r2scan+rvv10 | 500 | Rb3Sb5Br28 | 34.674 | 7 | −120502.73150 | 1.9361 2.9700 | 0.000 | 0.0011 |
| Our DFT code | r2scan+rvv10 | 500 | Rb3Sb5Br28 | 34.535 | 19 | −120502.84612 | 2.0018 3.0025 | −0.002 | 0.0015 |
| Our DFT code | r2scan+rvv10 | 500 | Rb3Sb5Br28 | 34.625 | 7 | −120502.76891 | 1.9553 2.9832 | −0.006 | 0.0009 |
| Our DFT code | r2scan+rvv10 | 500 | Rb3Sb5Br28 | 34.611 | 7 | −120502.76885 | 1.9616 2.9877 | 0.000 | 0.0016 |
